# The study of a defect in HSE06 for F2-1: ZrTa2In3F23

Its self-consistent runs, the preliminary ones and those for corrections included. Energies and band edges depend on the cutoff and k-points, and different programs and functionals share no zero. A gap that is reported also takes in k-points off these meshes
| Program | Functional | Cutoff (eV) | Cell | Å³/atom | k-points | Energy (eV) | Band edges on its mesh (eV) | Pressure (GPa) | Largest force (eV/Å) |
| --- | --- | --- | --- | --- | --- | --- | --- | --- | --- |
| Our DFT code | r2scan+rvv10 | 500 | In6Zr2Ta4F46 | 13.763 | 10 | −119101.77381 | 1.6329 7.1831 | −0.248 | 0.2392 |
| Our DFT code | r2scan+rvv10 | 500 | In6Zr2Ta4F46 | 13.757 | 10 | −119101.77825 | 1.6472 7.2023 | −0.000 | 0.0006 |
| Our DFT code | r2scan+rvv10 | 500 | In6Zr2Ta4F46 | 13.757 | 30 | −119101.77824 | 1.6455 7.2023 | −0.000 | 0.0006 |
| Our DFT code | r2scan (the frozen core as stored) | 500 | In6Zr2Ta4F46 | 13.757 | 10 | −119143.57310 | 1.6541 7.2437 | 0.985 | 0.0468 |
| Our DFT code | r2scan (the frozen core as stored) | 500 | In6Zr2Ta4F46 | 13.757 | 30 | −119143.57309 | 1.6524 7.2437 | 0.986 | 0.0468 |
| Our DFT code | r2scan (the frozen core as stored) | 500 | In6Zr2Ta4F46 | 13.757 | 30 | −119143.57309 | 1.6524 7.2437 |  |  |
| Our DFT code | hse06 (the frozen core as stored) | 500 | In6Zr2Ta4F46 | 13.757 | 4 | −118936.71609 | 0.5621 7.6153 |  |  |
| Our DFT code | r2scan (the frozen core as stored) | 500 | In6Zr2Ta4F46 | 13.757 | 16 | −119143.57306 | 1.6541 7.2437 | 0.986 | 0.0468 |
| VASP | r2scan | 420 | In6Zr2Ta4F46 | 13.757 | 16 | −706.77360 |  | −3.979 | 0.3103 |
| VASP | r2scan+rvv10 | 420 | In6Zr2Ta4F46 | 13.757 | 16 | −691.17065 |  | −4.938 | 0.3478 |
| Our DFT code | r2scan | 500 | In6Zr2Ta4F46 | 13.757 | 10 | −119143.62617 | 1.6554 7.2475 | 1.019 | 0.0262 |
| Our DFT code | r2scan | 500 | In6Zr2Ta4F46 | 13.757 | 30 | −119143.62615 | 1.6537 7.2475 | 1.020 | 0.0262 |
| Our DFT code | r2scan | 500 | In6Zr2Ta4F46 | 13.757 | 10 | −119143.62617 | 1.6554 7.2475 |  |  |

Its other runs
| Program | Run | Functional | Cutoff or basis | Atoms | k-mesh | Charge | Energy (eV) | Levels round the gap (eV) |
| --- | --- | --- | --- | --- | --- | --- | --- | --- |
| VASP | supercell | pbesol | 300 eV | 116 | one point |  | −696.21928 | −1.484 −1.452 3.127 3.595 |
| VASP | supercell | pbesol | 300 eV | 116 | one point | +1 | −699.24318 | −1.484 −1.460 3.083 3.217 |
| VASP | supercell | pbesol | 300 eV | 116 | one point | +1 | −698.96082 | −1.488 −1.465 2.926 3.052 |
| VASP | supercell | pbesol | 300 eV | 116 | one point | -1 | −693.13534 | −1.292 3.013 3.203 3.414 |
| VASP | supercell | pbesol | 300 eV | 116 | one point | -1 | −693.13687 | −1.295 3.018 3.209 3.433 |
| VASP | supercell | pbesol | 300 eV | 116 | one point | -1 | −693.13217 | −1.298 3.017 3.200 3.428 |
| VASP | supercell | pbesol | 300 eV | 116 | one point | -1 | −693.12788 | −1.314 3.001 3.182 3.409 |
| VASP | supercell | pbesol | 300 eV | 116 | one point | -1 | −693.13689 | −1.310 3.029 3.206 3.428 |
| VASP | supercell | pbesol | 300 eV | 116 | one point |  | −696.19224 | −1.379 3.038 3.195 3.518; −1.401 −1.377 3.101 3.253 |
| VASP | supercell | pbesol | 300 eV | 116 | one point |  | −696.19240 | −1.377 3.038 3.183 3.513; −1.399 −1.374 3.101 3.248 |
| VASP | supercell | r2scan+rvv10 | 420 eV | 116 | one point |  | −1382.48621 | −1.829 −1.790 3.868 4.002 |
| VASP | supercell | r2scan+rvv10 | 420 eV | 116 | one point | +1 | −1407.83791 | −1.765 −1.736 3.571 3.864 |
| VASP | supercell distorted for a carrier | pbesol | 300 eV | 116 | one point | +1 | −698.48703 | −1.238 −1.206 1.641 3.005 |
| VASP | supercell distorted for a carrier | pbesol | 300 eV | 116 | one point | +1 | −697.58586 | −1.245 −1.209 0.388 3.059 |
| VASP | supercell distorted for a carrier | pbesol | 300 eV | 116 | one point | +1 | −697.85686 | −1.357 −1.313 0.989 3.074 |
| VASP | supercell distorted for a carrier | pbesol | 300 eV | 116 | one point | +1 | −697.91890 | −1.345 −1.280 1.179 3.118 |
| VASP | supercell distorted for a carrier | r2scan+rvv10 | 420 eV | 116 | one point | +1 | −1405.87898 | −1.532 −1.486 0.641 3.480 |
| VASP | supercell | pbesol | 300 eV | 116 | one point | +1 | −699.00506 | −1.456 −1.406 3.077 3.188 |
| VASP | supercell | hse06 | 420 eV | 116 | one point | +1 | −848.89925 | −2.799 −2.772 3.981 4.257 |
| VASP | supercell | hse06 | 420 eV | 116 | one point |  | −845.67918 | −2.884 −2.881 4.271 4.422 |
| VASP | supercell | hse06 | 420 eV | 116 | one point |  | −845.47222 | −2.912 1.741 4.229 4.301; −2.948 −2.912 3.576 4.231 |
